# The filling of voids for S1: ZrBClO3

Its self-consistent runs, the preliminary ones and those for corrections included. Energies and band edges depend on the cutoff and k-points, and different programs and functionals share no zero
| Program | Functional | Cutoff (eV) | Cell | Å³/atom | k-points | Energy (eV) | Pressure (GPa) | Largest force (eV/Å) |
| --- | --- | --- | --- | --- | --- | --- | --- | --- |
| VASP | r2scan+rvv10 (spin) | 500 | Zr4B4O12Cl4 | 14.894 | 8 | −289.12036 |  | 0.0300 |
| VASP | r2scan+rvv10 | 600 | Zr4B4O12Cl4 | 14.857 | 6 | −289.23772 | −0.008 | 0.0063 |
| VASP | r2scan+rvv10 (spin) | 500 | H2 | 11.780 | 30 | −6.81535 |  | 0.0908 |
| VASP | r2scan+rvv10 | 600 | H2 | 12.342 | 18 | −6.82594 | −0.005 | 0.0026 |
| VASP | r2scan+rvv10 | 600 | H2 | 92.853 | 18 | −6.81724 | 0.263 | 0.1970 |
| VASP | r2scan+rvv10 | 600 | H2 | 9.977 | 6 | −6.82717 | 0.030 | 0.0176 |
| VASP | r2scan+rvv10 | 600 | H2 | 13.197 | 22 | −6.82567 | −0.000 | 0.0004 |
| VASP | r2scan+rvv10 | 600 | H2 | 12.290 | 18 | −6.82590 | 0.002 | 0.0013 |
| VASP | r2scan+rvv10 | 600 | H2 | 12.290 | 75 | −6.82583 | −0.182 | 0.0013 |
| VASP | r2scan+rvv10 (spin) | 500 | Zr2Cl8 | 30.269 | 8 | −115.90054 |  | 0.0500 |
| VASP | r2scan+rvv10 | 600 | Zr2Cl8 | 27.317 | 7 | −116.04736 | −0.032 | 0.0088 |
| VASP | r2scan+rvv10 | 600 | Zr2Cl8 | 27.317 | 26 | −116.05313 | 0.021 | 0.0056 |
| VASP | r2scan+rvv10 (spin) | 500 | Zr4O8 | 11.830 | 14 | −189.12728 |  | 0.0606 |
| VASP | r2scan+rvv10 | 600 | Zr4O8 | 11.688 | 10 | −189.20289 | 0.127 | 0.0070 |
| VASP | r2scan+rvv10 | 600 | Zr4O8 | 11.688 | 50 | −189.20403 | 0.124 | 0.0074 |
